# Phonons of Pb3O4 in DFT: Co12PbO19

Calculated with VASP (r²SCAN+rVV10) and phonopy.

## The displacements

| Run | Atom | Displacement (Å) | Energy above the undisplaced cell (meV) | Restoring force over displacement (eV/Å²) | Electronic steps |
| --- | --- | --- | --- | --- | --- |
| 1 | O 1 | −0.0158 0.0000 −0.0123 | 2.22 | 9.418 | 9 |
| 2 | O 1 | 0.0000 −0.0162 −0.0118 | 1.76 | 7.491 | 9 |
| 3 | O 9 | −0.0158 0.0000 −0.0123 | 1.76 | 8.067 | 9 |
| 4 | O 9 | 0.0000 −0.0162 −0.0118 | 1.86 | 9.012 | 9 |
| 5 | O 17 | −0.0158 0.0000 −0.0123 | 1.25 | 4.959 | 10 |
| 6 | O 17 | 0.0158 0.0000 −0.0123 | 2.95 | 13.240 | 9 |
| 7 | O 17 | 0.0000 −0.0162 −0.0118 | 1.42 | 5.834 | 9 |
| 8 | Pb 33 | −0.0158 0.0000 −0.0123 | 1.86 | 7.896 | 9 |
| 9 | Pb 33 | 0.0000 −0.0162 −0.0118 | 2.36 | 11.161 | 11 |
| 10 | Pb 41 | −0.0158 0.0000 −0.0123 | 2.28 | 10.134 | 9 |
| 11 | Pb 41 | 0.0000 −0.0162 −0.0118 | 1.77 | 7.856 | 9 |
| 12 | Pb 49 | −0.0158 0.0000 −0.0123 | 4.20 | 19.744 | 9 |
| 13 | Pb 49 | 0.0000 −0.0162 −0.0118 | 4.40 | 20.905 | 11 |
| 14 | O 1 | 0.0158 0.0000 0.0123 | 1.99 | 9.226 | 9 |
| 15 | O 1 | 0.0000 0.0162 0.0118 | 1.82 | 7.993 | 9 |
| 16 | O 9 | 0.0158 0.0000 0.0123 | 1.85 | 7.530 | 9 |
| 17 | O 9 | 0.0000 0.0162 0.0118 | 2.26 | 9.133 | 11 |
| 18 | O 17 | 0.0158 0.0000 0.0123 | 1.24 | 5.089 | 9 |
| 19 | O 17 | −0.0158 0.0000 0.0123 | 2.91 | 13.631 | 9 |
| 20 | O 17 | 0.0000 0.0162 0.0118 | 1.36 | 5.674 | 10 |
| 21 | Pb 33 | 0.0158 0.0000 0.0123 | 1.72 | 7.568 | 9 |
| 22 | Pb 33 | 0.0000 0.0162 0.0118 | 2.40 | 10.320 | 9 |
| 23 | Pb 41 | 0.0158 0.0000 0.0123 | 2.41 | 10.961 | 9 |
| 24 | Pb 41 | 0.0000 0.0162 0.0118 | 1.79 | 7.467 | 10 |
| 25 | Pb 49 | 0.0158 0.0000 0.0123 | 4.25 | 20.040 | 10 |
| 26 | Pb 49 | 0.0000 0.0162 0.0118 | 4.39 | 20.636 | 9 |

## The run that the report quotes

```
DAV:   5    -0.158462093128E+04    0.10052E-02   -0.14003E-02  9880   0.702E-01    0.734E-02
DAV:   6    -0.158462109372E+04   -0.16244E-03   -0.21176E-03  9368   0.231E-01    0.633E-02
DAV:   7    -0.158462104113E+04    0.52595E-04   -0.27829E-04  8920   0.105E-01    0.204E-02
DAV:   8    -0.158462103703E+04    0.40991E-05   -0.78975E-05  8360   0.357E-02    0.919E-03
DAV:   9    -0.158462103527E+04    0.17564E-05   -0.54595E-06  4760   0.180E-02    0.617E-03
DAV:  10    -0.158462103702E+04   -0.17442E-05   -0.36563E-06  4336   0.125E-02    0.219E-03
DAV:  11    -0.158462103662E+04    0.39375E-06   -0.16854E-06  3376   0.116E-02
   1 F= -.15846210E+04 E0= -.15846210E+04  d E =-.117495E-47
```

```
  FREE ENERGIE OF THE ION-ELECTRON SYSTEM (eV)
  ---------------------------------------------------
  free  energy   TOTEN  =     -1584.62103662 eV

  energy  without entropy=    -1584.62103662  energy(sigma->0) =    -1584.62103662
 POSITION                                       TOTAL-FORCE (eV/Angst)
 -----------------------------------------------------------------------------------
      0.83556     -1.19351     -3.30666         0.008654     -0.001873      0.002851
      0.83556     -1.19351     -9.91998         0.038053     -0.066159     -0.064453
     -0.83556     -7.91049     -9.91998        -0.007671      0.001149      0.010161
     -0.83556     -7.91049    -16.53331        -0.000725     -0.024738     -0.014315
     -3.42906     -3.35849     -9.91998         0.018932      0.005691      0.002466
      5.10018     -3.35849     -9.91998         0.001575      0.005338     -0.001032
     -5.10018     -5.74551     -9.91998        -0.002748      0.005043     -0.001630
      3.42906     -5.74551     -9.91998        -0.006190      0.001723      0.000102
      1.21380     -0.82765     -6.61332        -0.008735     -0.031142     -0.024616
     -7.31545     -0.82765     -6.61332        -0.006438     -0.010969      0.011024
     -1.21380     -8.27635    -13.22664         0.042645     -0.026342     -0.046703
      7.31545     -8.27635    -13.22664         0.005468      0.009475      0.001948
     -3.05083     -3.72435    -13.22664        -0.008297      0.016703      0.000593
     -3.05083     -3.72435     -6.61332        -0.001946      0.013162     -0.001883
      3.05083     -5.37965     -6.61332         0.003627     -0.012446     -0.001604
      3.05083     -5.37965    -13.22664         0.008093     -0.003537      0.002751
     -5.73665     -2.98701     -8.26310        -0.001148      0.000021      0.003231
      2.79259     -2.98701     -8.26310        -0.003282      0.005730     -0.002836
     -2.79259     -6.11699     -8.26310         0.001994      0.002811      0.002445
     -2.79259     -6.11699    -14.87642        -0.005846      0.003290     -0.003083
     -1.47203     -1.56499    -11.57686         0.010268      0.001100      0.010327
     -1.47203     -1.56499     -4.96354        -0.009749     -0.009965     -0.003464
     -7.05722     -7.53901    -11.57686        -0.001871     -0.013474     -0.004562
      1.47203     -7.53901    -11.57686         0.005063      0.004017      0.008782
     -1.47203     -1.56499     -8.26310        -0.055039     -0.074709     -0.014639
      7.05722     -1.56499     -8.26310        -0.001943      0.001426      0.005320
      1.47203     -7.53901    -14.87642        -0.052504     -0.067542     -0.010652
      1.47203     -7.53901     -8.26310         0.002189     -0.001594      0.004718
      2.79259     -2.98701     -4.96354        -0.001511     -0.001541     -0.004149
      2.79259     -2.98701    -11.57686        -0.003158      0.006629      0.002413
     -2.79259     -6.11699    -11.57686        -0.006340      0.003785      0.004971
      5.73665     -6.11699    -11.57686         0.002008      0.001585     -0.001632
     -5.38482     -1.53664     -9.91998        -0.000586     -0.001599     -0.001304
      3.14443     -1.53664     -9.91998         0.036465     -0.016068     -0.000285
     -3.14443     -7.56736     -9.91998        -0.001646      0.004308     -0.003345
      5.38482     -7.56736     -9.91998        -0.005926      0.008314      0.003832
     -1.12020     -3.01536     -9.91998        -0.021802     -0.039772     -0.023322
     -1.12020     -3.01536     -3.30666         0.006012      0.002999     -0.001968
      1.12020     -6.08864    -16.53330        -0.004426     -0.018039      0.028002
      1.12020     -6.08864     -9.91998        -0.004315     -0.010057     -0.006146
      5.57042     -1.40068     -6.61332        -0.005898     -0.001796     -0.005847
     -2.95883     -1.40068     -6.61332        -0.004294      0.014463      0.022431
     -5.57042     -7.70332    -13.22664         0.003920      0.003702     -0.001742
      2.95883     -7.70332    -13.22664        -0.024637     -0.005076     -0.017424
      1.30579     -3.15132     -6.61332         0.003548      0.002218      0.012977
      1.30579     -3.15132    -13.22664        -0.001538     -0.004926     -0.005152
     -1.30579     -5.95268    -13.22664         0.021034     -0.037945     -0.009384
     -1.30579     -5.95268     -6.61332         0.001295     -0.001812      0.000092
      0.00000     -0.01618     -8.27319         0.069931      0.320550      0.269081
     -0.00000      0.00000     -1.64811        -0.003591      0.004980     -0.010629
     -4.26462     -4.55200    -11.57853         0.000180     -0.007877      0.000011
      4.26462     -4.55200    -11.57853         0.000093     -0.007931     -0.000145
     -0.00000      0.00000    -11.57853        -0.013601      0.037050     -0.060988
     -0.00000      0.00000     -4.96521        -0.013698      0.027649     -0.061970
     -4.26462     -4.55200     -8.26143        -0.005459     -0.007919      0.000182
      4.26462     -4.55200     -8.26143         0.005514     -0.008064      0.000197
 -----------------------------------------------------------------------------------
    total drift:                                0.000066      0.000001     -0.000247
```

## Frequencies at the wave vectors that the supercell holds, in THz

(0.500, 0.500, 0.500): 0.99 0.99 1.08 1.08 1.27 1.27 1.41 1.41 1.46 1.46 1.56 1.56 2.13 2.13 2.22 2.22 2.22 2.22 2.29 2.29 3.12 3.12 3.18 3.18 3.20 3.20 3.24 3.24 3.78 3.78 3.90 3.90 4.30 4.30 4.35 4.35 5.10 5.10 5.16 5.16 5.20 5.20 5.28 5.28 8.43 8.43 8.45 8.45 8.62 8.62 8.81 8.81 10.89 10.89 10.90 10.90 11.11 11.11 11.14 11.14 11.97 11.97 12.01 12.01 13.11 13.11 13.21 13.21 14.30 14.30 14.52 14.52 15.16 15.16 15.39 15.39 15.87 15.87 15.91 15.91 16.05 16.05 16.11 16.11

Further known sources of error: the phonons' missing dipole–dipole term.
